# Thermal conductivity of the lattice: K8MnZn2Co2Cu2PtF24, polymorph S416

The nominal charges in K8MnZn2Co2Cu2PtF24 are K +1, Mn +2, Zn +2, Co +2, Cu +2, Pt +2 and F -1.

Thermal conductivity of the lattice of polymorph S416, from three-phonon and isotope scattering in the learned potential (phono3py, relaxation times, with the terms between branches)
| T (K) | Mean over directions (W/(m K)) | Share from coherence between branches |
| --- | --- | --- |
| 100 | 1.08 | 36% |
| 200 | 1.01 | 62% |
| 300 | 0.975 | 72% |
| 600 | 0.885 | 84% |
| 900 | 0.818 | 88% |

At 300 K, in W/(m K)
| Mean | Error bar | Along a | Along b | Along c | Mean with 30 nm grains |
| --- | --- | --- | --- | --- | --- |
| 0.98 | ±0.13 | 1.25 | 0.814 | 0.862 | 0.951 |

Sources of the error bar of S416, added in quadrature
| Source | Arithmetic | Change (W/(m K)) |
| --- | --- | --- |
| Mesh, carried on to an endless one | (0.975 − 0.925)/(∛(105/40) − 1) | 0.132 |
| Range of the constants | 0.923 − 0.925 | −0.002 |

Diffusivity κ/C and effusivity √(κC) of S416, from the mean conductivity and the harmonic heat capacity
| T (K) | κ (W/(m K)) | C (MJ/(m³ K)) | Diffusivity (mm²/s) | Effusivity (W √s/(m² K)) |
| --- | --- | --- | --- | --- |
| 100 | 1.08 | 1.57 | 0.686 | 1300 |
| 300 | 0.975 | 2.67 | 0.365 | 1610 |
| 600 | 0.885 | 2.91 | 0.304 | 1610 |

The modes of S416 at 300 K, with medians weighted by the heat carried as particles
| Median frequency (THz) | Speed (km/s) | Lifetime (ps) | Mean free path (nm) |
| --- | --- | --- | --- |
| 2.1 | 1.59 | 0.72 | 0.81 |

Anharmonicity of S416
| T (K) | Width ÷ frequency, capped at 100%, mean by heat capacity | Heat capacity in overdamped modes | Anharmonic share of the rms force |
| --- | --- | --- | --- |
| 100 | 2.6% | 0.0% | 21% |
| 300 | 7.5% | 0.0% | 34% |
| 600 | 14.7% | 0.1% | 53% |

Limits and warnings
The bar is the mean's alone, and covers the mesh and the range of the third-order constants, but those constants weren't tested against DFT for S416. It doesn't cover the harmonic supercell's size, four-phonon scattering, the shift of frequencies with temperature or defects, which may matter more.
The potential has no spins, so magnetic order, its heat capacity and its coupling to the lattice are left out.
In S416 53% of the rms force at 600 K isn't harmonic, so its values at that temperature and above are rough.
For K in S416 46% of the rms force isn't harmonic at 300 K, so that element's motion is rough from there.
No separate long-range electric term is added to the phonons, so the splitting of longitudinal from transverse optical modes is missing at Γ and rough near it.
The values are for a perfect crystal, and assume that the phase survives at each temperature.

Wall time and hardware
The test of anharmonicity, the third-order constants and phono3py's three runs, in the learned potential, for S416 (40 atoms in the cell): 596 s on one H100 and 20 CPU cores, both shared with up to five other calculations.


The mesh misses the longest sound waves, which its part of the bar doesn't cover. In other structures that left the conductivity
  too low as a rule, most of all when cold. The Lorentzian lines also overstate the terms between branches, by up to 2% of the
  mean at 300 K in a rough test with damped oscillators, and by more when hot.

Further known sources of error: the mesh of k-points or wave vectors.